# Inelastic neutron scattering: Cs3ReS3F, polymorph S8

The nominal charges in Cs3ReS3F are Cs +1, Re +4, S -2 and F -1.

Inelastic neutron scattering of polymorph S8: peaks of a powder's coherent one-phonon spectrum at 20 K, from the learned potential's phonons, averaged over Q from 2 to 10 1/Å
A peak is a bin, 0.74 meV wide, that stands over three combined standard errors above the dip between it and any higher one. The search starts after the first bin that lies wholly above 0.1 THz, and at most the ten highest are listed.
| Energy (meV) | THz | S (fm² per meV and atom) | Standard error of S over ten batches of directions |
| --- | --- | --- | --- |
| 3.3 | 0.81 | 0.2717 | ±0.0056 |
| 5.6 | 1.35 | 0.1901 | ±0.0025 |
| 12.3 | 2.97 | 0.0535 | ±0.0013 |
| 14.5 | 3.50 | 0.0731 | ±0.0014 |
| 18.2 | 4.40 | 0.1100 | ±0.0028 |
| 22.7 | 5.48 | 0.0939 | ±0.0008 |
| 26.4 | 6.38 | 0.0558 | ±0.0015 |
| 31.6 | 7.64 | 0.0307 | ±0.0009 |
| 54.6 | 13.21 | 0.0122 | ±0.0002 |

Limits and warnings
The bars cover the sampling alone. Incoherent scattering, absorption, scattering by several phonons and the modes' widths are left out, as is which Q and E an instrument can reach.
For F in S8 46% of the rms force isn't harmonic at 300 K, so that element's motion is rough from there.
No separate long-range electric term is added to the phonons, so the splitting of longitudinal from transverse optical modes is missing at Γ and rough near it.

Wall time and hardware
The phonons, the pair distributions and the neutron spectra together, in the learned potential, for S8 (32 atoms in the cell): 36 s on one H100 and 20 CPU cores, both shared with up to five other calculations.
